# Local structure and the atoms' vibrations: CsAlSnAs2, polymorph F2

The nominal charges in CsAlSnAs2 are Cs +1, Al +3, Sn +2 and As -3.

Local structure and the atoms' vibrations of polymorph F2: near contacts, from the learned potential's harmonic phonons
Polymorph F2 is an ensemble of orderings, and the values are those of ordering F2-5 (P-1, 40 atoms) alone. It stands for 52% of the weight at 300 K, which is its own and that of any other orderings that weren't calculated and are assigned to it. It is periodic, so disorder among the sites isn't included.
| Pair | Contacts in the primitive cell | Mean length (Å) | Static variance (Å²) | Thermal σ² at 20 K (Å²) | At 300 K | Range of lengths (Å) | Range of σ² at 300 K |
| --- | --- | --- | --- | --- | --- | --- | --- |
| Al–Al | 4 | 3.075 | 0.0000 | 0.0045 | 0.0098 | 3.073 to 3.077 | 0.0097 to 0.0098 |
| Al–As | 24 | 2.479 | 0.0000 | 0.0028 | 0.0048 | 2.464 to 2.490 | 0.0045 to 0.0051 |
| Al–Sn | 8 | 2.704 | 0.0015 | 0.0027 | 0.0051 | 2.664 to 2.745 | 0.0046 to 0.0057 |
| Cs–Al | 32 | 4.457 | 0.0187 | 0.0053 | 0.0282 | 4.244 to 4.603 | 0.0239 to 0.0322 |
| Sn–As | 24 | 2.658 | 0.0003 | 0.0019 | 0.0045 | 2.631 to 2.685 | 0.0041 to 0.0050 |
| Cs–As | 48 | 3.614 | 0.0056 | 0.0037 | 0.0202 | 3.471 to 3.736 | 0.0161 to 0.0285 |
| Cs–Cs from 4.02 Å | 8 | 4.033 | 0.0001 | 0.0044 | 0.0317 | 4.021 to 4.044 | 0.0307 to 0.0325 |
| Cs–Cs from 4.54 Å | 8 | 4.599 | 0.0009 | 0.0048 | 0.0365 | 4.543 to 4.632 | 0.0348 to 0.0387 |
| Cs–Cs from 4.92 Å | 8 | 4.957 | 0.0011 | 0.0046 | 0.0343 | 4.922 to 4.995 | 0.0337 to 0.0350 |

The atoms' vibrations in ordering F2-5, where β is the reduced partition function ratio for a nominal isotope one unit heavier than the element's mean mass
| Element | Kinetic energy at 300 K (meV) | Mean force constant (N/m) | 1000 ln β per mass unit at 300 K | At 600 K |
| --- | --- | --- | --- | --- |
| Al | 45.11 | 141 | 8.76 | 2.25 |
| As | 40.91 | 129 | 1.09 | 0.28 |
| Sn | 40.33 | 149 | 0.50 | 0.13 |
| Cs | 39.06 | 29 | 0.08 | 0.02 |

Limits and warnings
The motion is harmonic, so the peaks are symmetric. These values have no error bar of their own.
No separate long-range electric term is added to the phonons, so the splitting of longitudinal from transverse optical modes is missing at Γ and rough near it.

Wall time and hardware
The phonons, the pair distributions and the neutron spectra together, in the learned potential, for ordering F2-5 (40 atoms in the cell): 17 s on one H100 and 20 CPU cores, both shared with up to five other calculations.
The phonons, the pair distributions and the neutron spectra together, in the learned potential, for ordering F2-1 (20 atoms in the cell): 7 s on one H100 and 20 CPU cores, both shared with up to five other calculations.
